# Searches of neighbouring compositions: K3Na7Li8Si6O3F36

DFT here is VASP in r²SCAN+rVV10. “The potential” is a learned interatomic potential.

K4Si2OF10, as DFT relaxed it:
I4/mmm; a 5.709, b 5.709, c 14.948, α 90.0, β 90.0, γ 90.0
K 4c 0.500 0.000 0.000
K 4d 0.500 0.000 0.750
Si 4e 0.000 0.000 0.887
O 2a 0.000 0.000 0.000
F 16m 0.287 0.713 0.618
F 4e 0.000 0.000 0.772
K has 10 or 12 O/F at 2.70–2.87 Å; Si has 6 O/F at 1.69–1.72 Å.

The relaxation of K4Si2OF10 on the coarser k-mesh, printed by the script:
step   energy/eV  volume/Å³  force/(eV/Å)  pressure/GPa  cycles
   1  -140.68359    246.582        0.3604         0.968       8
   2  -140.68434    241.683        0.3731         1.723      10
   3  -140.71067    243.561        0.0156         0.041      14

VASP's OSZICAR for K4Si2OF10, on the final 5×5×3 k-mesh:
       N       E                     dE             d eps       ncg     rms          rms(c)
DAV:   1    -0.140715874185E+03   -0.14072E+03   -0.30976E+00  5278   0.165E+01    0.264E+00
DAV:   2    -0.140714037153E+03    0.18370E-02   -0.19895E-01  6240   0.353E+00    0.248E+00
DAV:   3    -0.140711640558E+03    0.23966E-02   -0.16353E-02  6678   0.100E+00    0.160E+00
DAV:   4    -0.140710866396E+03    0.77416E-03   -0.11655E-02  5544   0.447E-01    0.186E-01
DAV:   5    -0.140710790958E+03    0.75438E-04   -0.14131E-03  6166   0.299E-01    0.175E-01
DAV:   6    -0.140710781252E+03    0.97059E-05   -0.27270E-04  6368   0.112E-01    0.554E-02
DAV:   7    -0.140710785302E+03   -0.40505E-05   -0.52478E-05  5560   0.458E-02    0.207E-02
DAV:   8    -0.140710787810E+03   -0.25078E-05   -0.24058E-06  3616   0.141E-02
   1 F= -.14071079E+03 E0= -.14071079E+03  d E =-.821530E-20

K2Na2Si2OF10, as DFT relaxed it:
P-1; a 5.439, b 5.439, c 15.414, α 85.9, β 85.8, γ 88.8
K 2i 0.232 0.254 0.998
K 2i 0.746 0.768 0.502
Na 2i 0.232 0.299 0.746
Na 2i 0.703 0.769 0.754
Si 2i 0.753 0.249 0.644
Si 2i 0.752 0.248 0.856
O 2i 0.800 0.201 0.750
F 2i 0.064 0.494 0.155
F 2i 0.439 0.999 0.126
F 2i 0.066 0.004 0.377
F 2i 0.438 0.498 0.343
F 2i 0.499 0.439 0.843
F 2i 0.004 0.067 0.877
F 2i 0.494 0.065 0.655
F 2i 0.000 0.439 0.626
F 2i 0.718 0.286 0.966
F 2i 0.714 0.282 0.534
K has 10 F at 2.59–2.96 Å; Na has 7 O/F at 2.33–2.55 Å; Si has 6 O/F at 1.67–1.73 Å.

The relaxation of K2Na2Si2OF10 on the coarser k-mesh, printed by the script:
step   energy/eV  volume/Å³  force/(eV/Å)  pressure/GPa  cycles
   1  -260.29376    466.644        0.3897         0.919      11
   2   -260.3195    457.368        0.3893          1.31      12
   3  -260.36722    452.055        0.0359        -0.129      14
   4  -260.37239    453.481        0.0158         0.045      13

VASP's OSZICAR for K2Na2Si2OF10, on the final 4×4×2 k-mesh:
       N       E                     dE             d eps       ncg     rms          rms(c)
DAV:   1    -0.260409675360E+03   -0.26041E+03   -0.64077E+00  8440   0.171E+01    0.348E+00
DAV:   2    -0.260401416932E+03    0.82584E-02   -0.62176E-01  9944   0.636E+00    0.329E+00
DAV:   3    -0.260388068725E+03    0.13348E-01   -0.40976E-02 10576   0.153E+00    0.236E+00
DAV:   4    -0.260372981630E+03    0.15087E-01   -0.44900E-02 10200   0.161E+00    0.290E-01
DAV:   5    -0.260373220996E+03   -0.23937E-03   -0.11279E-02  9856   0.605E-01    0.255E-01
DAV:   6    -0.260372830092E+03    0.39090E-03   -0.17057E-03 10200   0.319E-01    0.684E-02
DAV:   7    -0.260372634806E+03    0.19529E-03   -0.19509E-04  9992   0.101E-01    0.372E-02
DAV:   8    -0.260372467882E+03    0.16692E-03   -0.25075E-04  9232   0.106E-01    0.206E-02
DAV:   9    -0.260372471467E+03   -0.35857E-05   -0.10296E-04  8704   0.551E-02    0.167E-02
DAV:  10    -0.260372466608E+03    0.48590E-05   -0.80726E-06  5496   0.215E-02
   1 F= -.26037247E+03 E0= -.26037247E+03  d E =-.605209E-19

K2Si7O15, as DFT relaxed it:
Cc; a 12.449, b 7.038, c 14.486, α 90.0, β 107.1, γ 90.0
K 4a 0.856 0.952 0.793
K 4a 0.386 0.819 0.592
Si 4a 0.578 0.998 0.828
Si 4a 0.415 0.273 0.527
Si 4a 0.579 0.539 0.507
Si 4a 0.621 0.579 0.809
Si 4a 0.845 0.465 0.828
Si 4a 0.687 0.916 0.544
Si 4a 0.649 0.255 0.673
O 4a 0.553 0.779 0.787
O 4a 0.756 0.628 0.841
O 4a 0.448 0.487 0.498
O 4a 0.590 0.759 0.543
O 4a 0.590 0.468 0.897
O 4a 0.886 0.351 0.929
O 4a 0.651 0.977 0.940
O 4a 0.301 0.290 0.558
O 4a 0.649 0.118 0.774
O 4a 0.290 0.169 0.239
O 4a 0.214 0.438 0.131
O 4a 0.513 0.829 0.107
O 4a 0.163 0.108 0.074
O 4a 0.584 0.549 0.214
O 4a 0.452 0.916 0.316
K has 7 O at 2.62–2.98 Å; Si has 4 or 6 O at 1.57–1.81 Å.

The relaxation of K2Si7O15 on the coarser k-mesh, printed by the script:
step   energy/eV  volume/Å³  force/(eV/Å)  pressure/GPa  cycles
   1  -469.10999    623.336        0.0911        -0.881       9
   2  -469.17524     610.95        0.0868         0.017      12
   3  -469.18992    606.394        0.1042        -0.025      12
   4   -469.1939    606.498        0.0306         0.022      11

VASP's OSZICAR for K2Si7O15, on the final 4×4×2 k-mesh:
       N       E                     dE             d eps       ncg     rms          rms(c)
DAV:   1    -0.469222955015E+03   -0.46922E+03   -0.98210E+00  9008   0.164E+01    0.724E+00
DAV:   2    -0.469220488229E+03    0.24668E-02   -0.45051E-01 10624   0.324E+00    0.602E+00
DAV:   3    -0.469212094120E+03    0.83941E-02   -0.24135E-01  9696   0.209E+00    0.137E+00
DAV:   4    -0.469198619540E+03    0.13475E-01   -0.37667E-02  9832   0.103E+00    0.536E-01
DAV:   5    -0.469198220146E+03    0.39939E-03   -0.11016E-02 10232   0.427E-01    0.234E-01
DAV:   6    -0.469198256571E+03   -0.36425E-04   -0.49358E-04 10184   0.120E-01    0.171E-01
DAV:   7    -0.469198287774E+03   -0.31203E-04   -0.10748E-04  8928   0.573E-02    0.599E-02
DAV:   8    -0.469198298553E+03   -0.10779E-04   -0.14089E-05  5624   0.293E-02
   1 F= -.46919830E+03 E0= -.46919830E+03  d E =-.829995E-23

K2SiF6, as DFT relaxed it:
Fm-3m; a 7.918, b 7.918, c 7.918, α 90.0, β 90.0, γ 90.0
K 8c 0.250 0.250 0.750
Si 4a 0.000 0.000 0.000
F 24e 0.000 0.000 0.786
K has 12 F at 2.81 Å; Si has 6 F at 1.70 Å.

The relaxation of K2SiF6 on the coarser k-mesh, printed by the script:
step  energy/eV  volume/Å³  force/(eV/Å)  pressure/GPa  cycles
   1  -72.89575    129.917        0.0582        -0.801       9
   2  -72.90802    127.336         0.065        -0.195       9
   3  -72.91222    125.287        0.0068        -0.068      11
   4  -72.91257    124.605        0.0014         -0.02      10
   5  -72.91172    124.097        0.0009         0.052      10

VASP's OSZICAR for K2SiF6, on the final 5×5×5 k-mesh:
       N       E                     dE             d eps       ncg     rms          rms(c)
DAV:   1    -0.729292234379E+02   -0.72929E+02   -0.16201E+00  1376   0.144E+01    0.176E+00
DAV:   2    -0.729138767528E+02    0.15347E-01   -0.55493E-02  1520   0.207E+00    0.154E+00
DAV:   3    -0.729118302336E+02    0.20465E-02   -0.19546E-02  1504   0.790E-01    0.545E-01
DAV:   4    -0.729117972332E+02    0.33000E-04   -0.18901E-03  1600   0.508E-01    0.143E-01
DAV:   5    -0.729117889870E+02    0.82462E-05   -0.18933E-04  1584   0.878E-02    0.550E-02
DAV:   6    -0.729117976089E+02   -0.86219E-05   -0.44862E-05  1456   0.608E-02    0.263E-02
DAV:   7    -0.729117952864E+02    0.23225E-05   -0.43413E-06  1024   0.303E-02
   1 F= -.72911795E+02 E0= -.72911795E+02  d E =-.755632E-21

SiO2, as DFT relaxed it:
P3221; a 4.863, b 4.863, c 5.373, α 90.0, β 90.0, γ 120.0
Si 3a 0.000 0.464 0.333
O 6c 0.132 0.722 0.556
Si has 4 O at 1.61–1.62 Å.

The relaxation of SiO2 on the coarser k-mesh, printed by the script:
step  energy/eV  volume/Å³  force/(eV/Å)  pressure/GPa  cycles
   1  -88.07695    113.867        0.0463        -0.839       9
   2  -88.09082    111.604        0.0394        -0.393      10
   3  -88.09409    109.808         0.026        -0.094      11
   4  -88.09419    110.044        0.0043         0.047      11

VASP's OSZICAR for SiO2, on the final 6×6×4 k-mesh:
       N       E                     dE             d eps       ncg     rms          rms(c)
DAV:   1    -0.881261373194E+02   -0.88126E+02   -0.13329E+00  2960   0.824E+00    0.309E+00
DAV:   2    -0.880983415840E+02    0.27796E-01   -0.99596E-02  3472   0.250E+00    0.250E+00
DAV:   3    -0.880947841023E+02    0.35575E-02   -0.27158E-02  3616   0.875E-01    0.635E-01
DAV:   4    -0.880943534853E+02    0.43062E-03   -0.31748E-03  3808   0.584E-01    0.208E-01
DAV:   5    -0.880942916374E+02    0.61848E-04   -0.31457E-04  3312   0.106E-01    0.732E-02
DAV:   6    -0.880943039136E+02   -0.12276E-04   -0.28413E-05  3408   0.326E-02    0.492E-02
DAV:   7    -0.880943063316E+02   -0.24180E-05   -0.53708E-06  2640   0.245E-02
   1 F= -.88094306E+02 E0= -.88094306E+02  d E =-.463341E-27

The lowest of them:
P1; a 5.119, b 5.337, c 7.644, α 97.4, β 108.0, γ 95.7
Na 0.399 0.211 0.346
Na 0.931 0.712 0.397
Na 0.706 0.686 0.776
Na 0.786 0.189 0.996
Si 0.095 0.306 0.680
Si 0.303 0.646 0.086
O 0.093 0.476 0.882
F 0.500 0.817 0.303
F 0.259 0.556 0.615
F 0.516 0.808 0.997
F 0.400 0.209 0.768
F 0.116 0.490 0.204
F 0.530 0.428 0.136
F 0.099 0.881 0.076
F 0.788 0.409 0.561
F 0.910 0.044 0.713
F 0.068 0.131 0.467
Na has 6 or 7 O/F at 2.20–2.56 Å; Si has 6 O/F at 1.67–1.74 Å.

The lowest states of the two searches for K4Si2OF10, in the potential:
group   atoms  Å³/atom  meV/atom
I4/mmm     17    14.51       0.0
I4/mmm     17    14.51       0.0
P-1        34    14.19      22.5
Pm         34    15.59      25.3
Cm         17    14.53      26.2
C2/c       34    14.10      28.6
P1         51    15.45      30.5
P1         51    15.42      31.2
P1         34    14.78      33.7
P1         17    14.42      34.3
P1         51    15.01      37.2
P1         17    13.96      37.8

The lowest of them:
I4/mmm; a 5.734, b 5.734, c 14.997, α 90.0, β 90.0, γ 90.0
K 4c 0.500 0.000 0.000
K 4d 0.500 0.000 0.750
Si 4e 0.000 0.000 0.888
O 2a 0.000 0.000 0.000
F 16m 0.290 0.710 0.617
F 4e 0.000 0.000 0.774
K has 10 or 12 O/F at 2.70–2.89 Å; Si has 6 O/F at 1.68–1.71 Å.

The lowest of them:
P21; a 6.028, b 9.527, c 7.058, α 90.0, β 90.1, γ 90.0
K 2a 0.676 0.029 0.806
Na 2a 0.209 0.193 0.965
Na 2a 0.169 0.805 0.623
Na 2a 0.297 0.436 0.671
Si 2a 0.215 0.882 0.092
Si 2a 0.287 0.111 0.413
O 2a 0.723 0.533 0.800
F 2a 0.403 0.968 0.522
F 2a 0.933 0.913 0.087
F 2a 0.767 0.462 0.123
F 2a 0.025 0.057 0.473
F 2a 0.552 0.164 0.373
F 2a 0.182 0.787 0.291
F 2a 0.511 0.334 0.924
F 2a 0.157 0.730 0.969
F 2a 0.190 0.267 0.322
F 2a 0.298 0.195 0.627
K has 9 F at 2.65–3.17 Å; Na has 6 or 7 O/F at 2.15–2.61 Å; Si has 6 O/F at 1.67–1.73 Å.

The lowest states of the two searches for K2Na2Si2OF10, in the potential:
group  atoms  Å³/atom  meV/atom
C2/c      34    13.72       0.0
C2221     34    13.80       0.4
P1        34    12.93       0.8
P21       34    13.77       1.1
P1        34    13.69       1.7
Ama2      34    13.61       2.1
Pmn21     34    13.64       2.3
P21       34    13.67       2.8
P1        34    13.24       2.9
C2/m      34    12.93       2.9
Cm        34    12.98       3.3
P1        34    13.25       4.1

The lowest of them:
P-1; a 5.507, b 5.509, c 15.482, α 85.4, β 85.4, γ 89.5
K 2i 0.233 0.251 0.998
K 2i 0.749 0.766 0.502
Na 2i 0.224 0.309 0.745
Na 2i 0.690 0.775 0.755
Si 2i 0.747 0.250 0.645
Si 2i 0.749 0.252 0.855
O 2i 0.799 0.200 0.750
F 2i 0.075 0.488 0.159
F 2i 0.432 0.996 0.124
F 2i 0.084 0.000 0.378
F 2i 0.432 0.499 0.341
F 2i 0.497 0.431 0.841
F 2i 0.999 0.083 0.878
F 2i 0.489 0.074 0.659
F 2i 0.995 0.432 0.624
F 2i 0.714 0.297 0.963
F 2i 0.703 0.285 0.537
K has 10 F at 2.58–3.05 Å; Na has 7 O/F at 2.33–2.55 Å; Si has 6 O/F at 1.67–1.72 Å.

The lowest of them:
P1; a 4.910, b 5.348, c 7.777, α 101.0, β 105.7, γ 93.8
Na 0.418 0.819 0.403
Na 0.260 0.232 0.949
Na 0.799 0.751 0.052
Li 0.551 0.404 0.597
Si 0.116 0.653 0.704
Si 0.908 0.328 0.301
O 0.142 0.491 0.501
F 0.687 0.157 0.094
F 0.941 0.397 0.751
F 0.082 0.066 0.302
F 0.704 0.571 0.268
F 0.107 0.451 0.179
F 0.677 0.207 0.403
F 0.433 0.548 0.812
F 0.289 0.924 0.686
F 0.792 0.740 0.621
F 0.125 0.817 0.919
Na has 6 or 7 O/F at 2.17–2.50 Å; Li has 5 O/F at 1.94–2.06 Å; Si has 6 O/F at 1.68–1.74 Å.

The lowest of them:
P1; a 5.186, b 5.775, c 7.529, α 109.2, β 101.9, γ 91.2
K 0.009 0.626 0.257
Na 0.930 0.007 0.834
Na 0.474 0.532 0.848
Li 0.318 0.172 0.425
Si 0.882 0.332 0.574
Si 0.545 0.095 0.135
O 0.732 0.279 0.345
F 0.623 0.195 0.624
F 0.167 0.467 0.553
F 0.432 0.897 0.238
F 0.275 0.251 0.176
F 0.766 0.609 0.655
F 0.030 0.060 0.521
F 0.636 0.276 0.016
F 0.345 0.914 0.920
F 0.042 0.382 0.811
F 0.781 0.905 0.072
K has 7 O/F at 2.56–2.77 Å; Na has 7 F at 2.24–2.62 Å; Li has 5 F at 1.91–2.04 Å; Si has 6 O/F at 1.66–1.73 Å.

The lowest of them:
P1; a 6.231, b 7.026, c 12.440, α 76.9, β 76.7, γ 63.7
K 0.588 0.278 0.348
K 0.677 0.767 0.849
Na 0.624 0.164 0.061
Na 0.024 0.694 0.284
Na 0.098 0.189 0.117
Na 0.549 0.732 0.564
Na 0.932 0.199 0.780
Na 0.103 0.614 0.612
Li 0.570 0.638 0.116
Li 0.623 0.131 0.620
Si 0.345 0.893 0.345
Si 0.072 0.742 0.020
Si 0.344 0.410 0.844
Si 0.101 0.223 0.521
O 0.301 0.054 0.435
O 0.141 0.603 0.916
F 0.715 0.358 0.138
F 0.062 0.437 0.421
F 0.054 0.989 0.325
F 0.771 0.776 0.044
F 0.645 0.775 0.352
F 0.395 0.061 0.228
F 0.350 0.736 0.013
F 0.403 0.710 0.255
F 0.135 0.527 0.122
F 0.981 0.902 0.124
F 0.310 0.698 0.450
F 0.736 0.850 0.638
F 0.984 0.980 0.934
F 0.125 0.389 0.794
F 0.846 0.209 0.503
F 0.590 0.407 0.883
F 0.373 0.580 0.725
F 0.330 0.266 0.557
F 0.556 0.203 0.767
F 0.132 0.028 0.633
F 0.907 0.406 0.611
F 0.349 0.207 0.952
K has 7 O/F at 2.53–2.95 Å; Na has 5 to 7 O/F at 2.12–2.54 Å; Li has 4 F at 1.75–1.93 Å; Si has 6 O/F at 1.65–1.77 Å.

The lowest states of the two searches for Na4Li2Si2OF12, in the potential:
group  atoms  Å³/atom  meV/atom
P1        21    11.45       0.0
Pc        42    10.85       0.7
P1        42    10.79       2.3
P1        21    11.62       2.9
P1        42    11.50       3.4
P1        42    11.53       5.2
P1        21    10.95       6.7
P1        21    10.71       6.8
P1        21    11.00       6.8
P1        42    10.89       6.8
P1        42    10.88       6.9
P1        21    10.81       7.2

The lowest of them:
P1; a 5.264, b 5.663, c 8.849, α 84.3, β 83.2, γ 66.9
Na 0.258 0.785 0.933
Na 0.502 0.179 0.059
Na 0.785 0.983 0.672
Na 0.446 0.563 0.513
Li 0.829 0.988 0.342
Li 0.200 0.183 0.453
Si 0.007 0.393 0.819
Si 0.872 0.555 0.165
O 0.041 0.459 0.994
F 0.159 0.599 0.737
F 0.859 0.175 0.880
F 0.691 0.631 0.802
F 0.325 0.146 0.816
F 0.745 0.322 0.198
F 0.975 0.809 0.151
F 0.160 0.362 0.254
F 0.570 0.757 0.095
F 0.103 0.914 0.462
F 0.984 0.324 0.637
F 0.538 0.158 0.481
F 0.728 0.664 0.342
Na has 4 or 7 O/F at 2.15–2.70 Å; Li has 4 or 5 F at 1.77–2.10 Å; Si has 6 O/F at 1.68–1.72 Å.

The lowest states of the two searches for K2Na2Li2Si2OF12, in the potential:
group  atoms  Å³/atom  meV/atom
P1        21    12.11       0.0
P1        21    12.28       0.2
P1        42    11.93       0.5
P1        21    12.38       1.9
P1        42    12.33       2.1
P1        21    12.30       2.2
P1        42    12.32       5.2
P1        42    12.62       5.6
P1        42    12.31       5.9
P1        42    12.45       6.3
P1        42    12.39       7.0
P1        42    12.38       7.5

The lowest of them:
P1; a 5.187, b 6.992, c 7.271, α 104.6, β 91.4, γ 93.7
K 0.391 0.297 0.124
K 0.422 0.935 0.561
Na 0.887 0.783 0.781
Na 0.929 0.117 0.346
Li 0.963 0.619 0.344
Li 0.875 0.434 0.938
Si 0.298 0.438 0.684
Si 0.393 0.788 0.053
O 0.229 0.606 0.886
F 0.527 0.583 0.616
F 0.894 0.368 0.169
F 0.133 0.930 0.079
F 0.548 0.971 0.227
F 0.290 0.683 0.230
F 0.331 0.262 0.476
F 0.065 0.522 0.559
F 0.914 0.867 0.498
F 0.531 0.330 0.786
F 0.512 0.915 0.899
F 0.670 0.666 0.038
F 0.071 0.274 0.739
K has 8 or 10 O/F at 2.53–3.23 Å; Na has 5 or 7 O/F at 2.21–2.49 Å; Li has 4 or 5 O/F at 1.85–2.22 Å; Si has 6 O/F at 1.67–1.72 Å.

The lowest states of the two searches for KNaLi4Si2OF12, in the potential:
group  atoms  Å³/atom  meV/atom
P1        21    11.01       0.0
P1        42    10.92       0.9
P1        42    11.33       1.8
P1        21    11.05       2.8
P1        42    11.11       2.8
P1        42    11.42       3.7
P1        42    11.30       5.0
P1        21    11.83       5.3
P1        42    10.92       6.0
P1        63    11.49       6.2
P1        42    11.42       6.6
P1        42    11.57       6.7

The lowest of them:
P1; a 5.163, b 5.604, c 9.315, α 94.7, β 102.0, γ 116.5
K 0.595 0.284 0.232
Na 0.154 0.989 0.793
Li 0.358 0.673 0.292
Li 0.738 0.815 0.032
Li 0.024 0.018 0.389
Li 0.253 0.476 0.572
Si 0.635 0.109 0.605
Si 0.964 0.408 0.940
O 0.894 0.241 0.768
F 0.067 0.187 0.023
F 0.362 0.954 0.425
F 0.220 0.375 0.372
F 0.422 0.253 0.640
F 0.322 0.616 0.945
F 0.614 0.213 0.957
F 0.861 0.643 0.884
F 0.046 0.585 0.121
F 0.802 0.934 0.542
F 0.825 0.364 0.523
F 0.704 0.819 0.230
F 0.405 0.829 0.662
K has 9 F at 2.59–3.01 Å; Na has 7 O/F at 2.23–2.55 Å; Li has 4 F at 1.80–2.04 Å; Si has 6 O/F at 1.65–1.80 Å.
